# The study of a defect in HSE06 for F1-1: Ba12Mg7Be2As6Cl24

Its self-consistent runs, the preliminary ones and those for corrections included. Energies and band edges depend on the cutoff and k-points, and different programs and functionals share no zero. A gap that is reported also takes in k-points off these meshes
| Program | Functional | Cutoff (eV) | Cell | Å³/atom | k-points | Energy (eV) | Band edges on its mesh (eV) | Pressure (GPa) | Largest force (eV/Å) |
| --- | --- | --- | --- | --- | --- | --- | --- | --- | --- |
| Our DFT code | r2scan+rvv10 | 500 | Ba12Mg7Be2As6Cl24 | 28.406 | 6 | −140497.12375 | 5.6374 7.7148 | 0.040 | 0.0304 |
| Our DFT code | r2scan+rvv10 | 500 | Ba12Mg7Be2As6Cl24 | 28.422 | 6 | −140497.12495 | 5.6303 7.7082 | 0.000 | 0.0018 |
| Our DFT code | r2scan+rvv10 | 500 | Ba12Mg7Be2As6Cl24 | 28.422 | 18 | −140497.12853 | 5.6301 7.7079 | 0.001 | 0.0043 |
| Our DFT code | r2scan (the frozen core as stored) | 500 | Ba12Mg7Be2As6Cl24 | 28.422 | 6 | −140549.49560 | 5.6553 7.7602 | 0.677 | 0.0513 |
| Our DFT code | r2scan (the frozen core as stored) | 500 | Ba12Mg7Be2As6Cl24 | 28.422 | 18 | −140549.49907 | 5.6551 7.7599 | 0.677 | 0.0514 |
| Our DFT code | r2scan (the frozen core as stored) | 500 | Ba12Mg7Be2As6Cl24 | 28.422 | 18 | −140549.49907 | 5.6551 7.7599 |  |  |
| Our DFT code | hse06 (the frozen core as stored) | 500 | Ba12Mg7Be2As6Cl24 | 28.422 | 3 | −140276.94843 | 5.3815 7.8144 |  |  |
| Our DFT code | r2scan (the frozen core as stored) | 500 | Ba12Mg7Be2As6Cl24 | 28.422 | 10 | −140549.49892 | 5.6551 7.7601 | 0.677 | 0.0515 |
| VASP | r2scan | 330 | Ba12Mg7Be2As6Cl24 | 28.422 | 10 | −699.06289 |  | 1.004 | 0.0722 |
| VASP | r2scan+rvv10 | 330 | Ba12Mg7Be2As6Cl24 | 28.422 | 10 | −689.76642 |  | 0.405 | 0.0583 |
| Our DFT code | r2scan | 500 | Ba12Mg7Be2As6Cl24 | 28.422 | 6 | −140549.51369 | 5.6576 7.7629 | 0.688 | 0.0474 |
| Our DFT code | r2scan | 500 | Ba12Mg7Be2As6Cl24 | 28.422 | 18 | −140549.51715 | 5.6574 7.7627 | 0.688 | 0.0476 |
| Our DFT code | r2scan | 500 | Ba12Mg7Be2As6Cl24 | 28.422 | 6 | −140549.51369 | 5.6576 7.7629 |  |  |
| Our DFT code | r2scan | 500 | Ba12Mg7Be2As6Cl24 | 28.422 | 7 | −140549.51706 | 5.6574 7.8111 |  |  |

Its other runs
| Program | Run | Functional | Cutoff or basis | Atoms | k-mesh | Charge | Energy (eV) | Levels round the gap (eV) |
| --- | --- | --- | --- | --- | --- | --- | --- | --- |
| VASP | supercell | pbesol | 300 eV | 102 | one point |  | −440.91931 | 1.971 2.205 4.208 4.254 |
| VASP | supercell | pbesol | 300 eV | 101 | one point | +1 | −438.79764 | 1.947 2.176 4.183 4.232 |
| VASP | supercell | pbesol | 300 eV | 101 | one point | +1 | −439.04413 | 1.974 2.203 4.154 4.223 |
| VASP | supercell | pbesol | 300 eV | 101 | one point | +1 | −438.57916 | 1.874 2.113 3.897 4.088 |
| VASP | supercell | pbesol | 300 eV | 101 | one point | -1 | −431.11563 | 2.296 3.578 4.231 4.496 |
| VASP | supercell | pbesol | 300 eV | 101 | one point | -1 | −431.11461 | 2.261 3.527 4.223 4.502 |
| VASP | supercell | pbesol | 300 eV | 101 | one point |  | −435.04256 | 2.274 3.771 4.188 4.509; 2.047 2.284 4.193 4.341 |
| VASP | supercell | pbesol | 300 eV | 101 | one point |  | −435.04347 | 2.274 3.721 4.189 4.503; 2.048 2.284 4.192 4.323 |
| VASP | supercell | pbesol | 300 eV | 101 | one point |  | −434.97630 | 2.260 3.985 4.116 4.531; 2.032 2.267 4.242 4.324 |
| VASP | supercell | r2scan+rvv10 | 330 eV | 102 | one point |  | −1379.63274 | 1.815 2.086 4.442 4.510 |
| VASP | supercell | r2scan+rvv10 | 330 eV | 101 | one point | +1 | −1373.46820 | 1.891 2.157 4.453 4.533 |
| VASP | supercell | r2scan+rvv10 | 330 eV | 101 | one point | -1 | −1365.15753 | 2.245 3.652 4.533 4.778 |
| VASP | supercell | r2scan+rvv10 | 330 eV | 101 | one point |  | −1369.38456 | 2.191 3.599 4.451 4.758; 1.922 2.199 4.457 4.679 |
| VASP | supercell distorted for a carrier | pbesol | 300 eV | 101 | one point | +1 | −438.52994 | 1.832 2.066 3.307 4.066 |
| VASP | supercell distorted for a carrier | pbesol | 300 eV | 101 | one point | +1 | −438.51001 | 1.841 2.071 3.290 4.075 |
| VASP | supercell distorted for a carrier | pbesol | 300 eV | 101 | one point | +1 | −438.48048 | 1.830 2.050 3.279 4.045 |
| VASP | supercell distorted for a carrier | r2scan+rvv10 | 330 eV | 101 | one point | +1 | −1372.86035 | 1.722 1.989 3.467 4.334 |
| VASP | supercell | pbesol | 300 eV | 101 | one point | +1 | −439.05287 | 1.981 2.218 4.153 4.219 |
| VASP | supercell | pbesol | 300 eV | 102 | one point |  | −440.91643 | 1.970 2.205 4.209 4.255 |
| VASP | supercell | hse06 | 330 eV | 101 | one point | +1 | −479.39127 | 1.618 1.900 4.571 4.648 |
| VASP | supercell | hse06 | 330 eV | 102 | one point |  | −481.87996 | 1.541 1.827 4.554 4.618 |
| VASP | supercell | hse06 | 330 eV | 101 | one point |  | −475.23453 | 1.932 3.470 4.560 4.883; 1.648 1.941 4.568 4.776 |
| VASP | supercell | hse06 | 330 eV | 101 | one point | -1 | −471.09017 | 2.005 3.454 4.653 4.918 |
| VASP | supercell | hse06 | 330 eV | 101 | one point |  | −475.23587 | 1.943 3.542 4.612 4.922; 1.689 1.952 4.615 4.767 |
